# Ordering by a cluster expansion and Monte Carlo: YMnCNO3

DFT here is VASP in r²SCAN+rVV10.

## The cells

The lattice of YMnCNO3 (F2), in its primitive cell (Å, degrees and fractional coordinates), with the shared sites' fillings Mn 0.5, Y 0.5
P1; a 7.542, b 8.353, c 8.702, α 74.9, β 85.5, γ 73.6
Mn/Y 0.760 0.338 0.277
Mn/Y 0.042 0.857 0.915
C 0.385 0.680 0.315
C 0.419 0.155 0.310
Mn/Y 0.079 0.520 0.245
Mn/Y 0.107 0.359 0.897
N 0.552 0.637 0.317
N 0.215 0.725 0.315
O 0.273 0.578 0.024
O 0.867 0.049 0.091
O 0.921 0.415 0.434
O 0.949 0.079 0.425
O 0.585 0.151 0.323
O 0.293 0.274 0.338
Mn/Y 0.736 0.006 0.593
Mn/Y 0.704 0.880 0.220
C 0.398 0.365 0.624
C 0.404 0.852 0.661
Mn/Y 0.077 0.699 0.563
Mn/Y 0.095 0.030 0.217
N 0.565 0.320 0.611
N 0.229 0.409 0.640
O 0.387 0.032 0.268
O 0.823 0.774 0.455
O 0.899 0.074 0.745
O 0.940 0.727 0.772
O 0.538 0.728 0.709
O 0.419 0.999 0.616
Mn/Y 0.742 0.653 0.927
Mn/Y 0.085 0.178 0.577
C 0.395 0.002 0.941
C 0.418 0.466 0.009
Mn/Y 0.720 0.218 0.889
Mn/Y 0.723 0.552 0.566
N 0.562 0.954 0.941
N 0.226 0.051 0.942
O 0.251 0.830 0.659
O 0.853 0.416 0.789
O 0.884 0.707 0.099
O 0.978 0.358 0.113
O 0.410 0.340 0.958
O 0.574 0.471 0.045

The last line of VASP's OSZICAR on the fine mesh, in eV for the primitive cell
F2-1, 42 atoms: 1 F= -.52059485E+03 E0= -.52059485E+03  d E =-.118901E-41  mag=    29.9997
F2-7, 42 atoms: 1 F= -.52046676E+03 E0= -.52046676E+03  d E =-.291056E-30  mag=    29.9997
O3, 42 atoms: 1 F= -.52026314E+03 E0= -.52026314E+03  d E =-.136684E-48  mag=    29.9996
O4, 42 atoms: 1 F= -.52025023E+03 E0= -.52025023E+03  d E =-.676183E-21  mag=    29.9998
O5, 42 atoms: 1 F= -.52024932E+03 E0= -.52024932E+03  d E =-.607723E-15  mag=    29.9998
O6, 42 atoms: 1 F= -.52018607E+03 E0= -.52018607E+03  d E =-.100454E-61  mag=    29.9998
O7, 42 atoms: 1 F= -.52014836E+03 E0= -.52014836E+03  d E =-.280991E-47  mag=    29.9997
O8, 42 atoms: 1 F= -.52013352E+03 E0= -.52013352E+03  d E =-.132126E-23  mag=    30.0000
O9, 42 atoms: 1 F= -.52012842E+03 E0= -.52012842E+03  d E =-.185939E-14  mag=    29.9996
O10, 42 atoms: 1 F= -.52003607E+03 E0= -.52003607E+03  d E =-.133118E-11  mag=    30.0000
O11, 42 atoms: 1 F= -.52000174E+03 E0= -.52000174E+03  d E =-.525578E-13  mag=    29.9999
O12, 42 atoms: 1 F= -.51998089E+03 E0= -.51998089E+03  d E =-.292668E-39  mag=    29.9996
O13, 42 atoms: 1 F= -.51982830E+03 E0= -.51982830E+03  d E =-.234727E-16  mag=    30.0001
O14, 42 atoms: 1 F= -.51982221E+03 E0= -.51982221E+03  d E =-.981651E-27  mag=    29.9998
O15, 42 atoms: 1 F= -.51980319E+03 E0= -.51980319E+03  d E =-.376203E-18  mag=    29.9997
O16, 42 atoms: 1 F= -.51970651E+03 E0= -.51970651E+03  d E =-.152416E-26  mag=    29.9999

Orderings in DFT, in meV per atom from the lowest. Those without an earlier name are named O with their rank
| Ordering | Atoms | Space group | Volume (Å³/atom) | Gap in r²SCAN+rVV10 (eV) | DFT | Predicted with it left out |
| --- | --- | --- | --- | --- | --- | --- |
| F2-1 | 42 | P1 | 11.94 | 2.027 | 0.00 | 7.47 |
| F2-7 | 42 | P1 | 11.82 | 1.955 | 3.05 | 8.74 |
| O3 | 42 | P1 | 11.86 | 1.992 | 7.90 | 6.38 |
| O4 | 42 | P1 | 11.94 | 1.798 | 8.21 | 15.85 |
| O5 | 42 | P1 | 11.94 | 1.978 | 8.23 | 8.44 |
| O6 | 42 | P1 | 11.84 | 1.776 | 9.73 | 14.83 |
| O7 | 42 | P1 | 11.88 | 1.950 | 10.63 | 16.39 |
| O8 | 42 | P1 | 11.92 | 2.094 | 10.98 | 7.22 |
| O9 | 42 | P1 | 11.87 | 1.911 | 11.11 | 14.36 |
| O10 | 42 | P1 | 11.99 | 2.145 | 13.30 | 11.19 |
| O11 | 42 | P1 | 11.90 | 2.051 | 14.12 | 15.83 |
| O12 | 42 | P1 | 11.92 | 1.781 | 14.62 | 9.01 |
| O13 | 42 | P1 | 11.95 | 2.028 | 18.25 | 14.93 |
| O14 | 42 | P1 | 11.95 | 1.852 | 18.40 | 11.89 |
| O15 | 42 | P1 | 12.00 | 2.141 | 18.85 | 12.23 |
| O16 | 42 | P1 | 11.94 | 1.706 | 21.15 | 15.23 |

## The lowest new orderings as DFT relaxed them

## Every temperature

Canonical Monte Carlo (mchammer), cooling 16 boxes of 6×6×4 cells with 1728 shared sites, for about 86 kept sweeps at each temperature. Energies are from the lowest ordering in DFT, and ± is the standard error over the boxes. Vibrations are left out. The random limit has 18.74 meV per atom (± 4.32 over refits, in its height over the lowest ordering's fitted energy), and an entropy of 0.1980 k per atom, from which the rest is integrated. Its error grows on cooling, and can take it below zero
| T (K) | Energy (meV/atom) | Heat capacity (k per shared site) | Entropy (k/atom) | Free energy (meV/atom) |
| --- | --- | --- | --- | --- |
| 40000 | 18.48 ± 0.01 | 0.000 ± 0.000 | 0.1980 | −664.03 |
| 16000 | 18.13 ± 0.01 | 0.001 ± 0.000 | 0.1978 | −254.63 |
| 9000 | 17.76 ± 0.02 | 0.004 ± 0.000 | 0.1974 | −135.38 |
| 6000 | 17.27 ± 0.01 | 0.010 ± 0.000 | 0.1967 | −84.42 |
| 4000 | 16.58 ± 0.01 | 0.020 ± 0.001 | 0.1950 | −50.64 |
| 3000 | 15.83 ± 0.01 | 0.040 ± 0.002 | 0.1925 | −33.92 |
| 2400 | 15.09 ± 0.01 | 0.060 ± 0.003 | 0.1893 | −24.05 |
| 2000 | 14.36 ± 0.02 | 0.093 ± 0.005 | 0.1853 | −17.58 |
| 1700 | 13.56 ± 0.02 | 0.126 ± 0.006 | 0.1803 | −12.85 |
| 1450 | 12.60 ± 0.01 | 0.167 ± 0.009 | 0.1732 | −9.04 |
| 1200 | 11.31 ± 0.01 | 0.238 ± 0.010 | 0.1618 | −5.42 |
| 1139 | 10.92 ± 0.01 | 0.269 ± 0.009 | 0.1579 | −4.58 |
| 1095 | 10.61 ± 0.01 | 0.265 ± 0.009 | 0.1547 | −3.99 |
| 1050 | 10.28 ± 0.01 | 0.292 ± 0.008 | 0.1511 | −3.39 |
| 1007 | 9.97 ± 0.01 | 0.323 ± 0.009 | 0.1476 | −2.84 |
| 964 | 9.60 ± 0.01 | 0.312 ± 0.007 | 0.1433 | −2.30 |
| 920 | 9.27 ± 0.01 | 0.326 ± 0.009 | 0.1392 | −1.76 |
| 900 | 9.09 ± 0.00 | 0.336 ± 0.007 | 0.1368 | −1.53 |
| 876 | 8.89 ± 0.01 | 0.320 ± 0.007 | 0.1343 | −1.25 |
| 832 | 8.52 ± 0.01 | 0.348 ± 0.010 | 0.1292 | −0.75 |
| 780 | 8.08 ± 0.01 | 0.331 ± 0.007 | 0.1230 | −0.18 |
| 745 | 7.79 ± 0.01 | 0.312 ± 0.007 | 0.1185 | 0.18 |
| 701 | 7.45 ± 0.01 | 0.300 ± 0.009 | 0.1130 | 0.62 |
| 680 | 7.30 ± 0.01 | 0.307 ± 0.009 | 0.1105 | 0.82 |
| 600 | 6.72 ± 0.01 | 0.253 ± 0.009 | 0.1000 | 1.55 |
| 520 | 6.24 ± 0.01 | 0.210 ± 0.012 | 0.0900 | 2.21 |
| 450 | 5.89 ± 0.01 | 0.184 ± 0.016 | 0.0815 | 2.73 |
| 390 | 5.63 ± 0.00 | 0.146 ± 0.007 | 0.0742 | 3.13 |
| 340 | 5.43 ± 0.01 | 0.144 ± 0.009 | 0.0678 | 3.44 |
| 300 | 5.30 ± 0.00 | 0.111 ± 0.008 | 0.0631 | 3.67 |
| 260 | 5.16 ± 0.00 | 0.113 ± 0.007 | 0.0575 | 3.87 |
| 225 | 5.08 ± 0.00 | 0.093 ± 0.006 | 0.0534 | 4.04 |
| 195 | 5.01 ± 0.00 | 0.087 ± 0.005 | 0.0497 | 4.18 |
| 170 | 4.95 ± 0.00 | 0.072 ± 0.004 | 0.0461 | 4.28 |
| 145 | 4.90 ± 0.00 | 0.072 ± 0.007 | 0.0423 | 4.37 |
| 125 | 4.86 ± 0.00 | 0.060 ± 0.005 | 0.0389 | 4.44 |
| 105 | 4.83 ± 0.00 | 0.053 ± 0.007 | 0.0355 | 4.51 |
| 90 | 4.81 ± 0.00 | 0.040 ± 0.004 | 0.0325 | 4.55 |
| 75 | 4.78 ± 0.00 | 0.037 ± 0.006 | 0.0296 | 4.59 |
| 62 | 4.77 ± 0.00 | 0.019 ± 0.003 | 0.0268 | 4.63 |
| 50 | 4.76 ± 0.00 | 0.015 ± 0.004 | 0.0242 | 4.65 |
| 40 | 4.75 ± 0.00 | 0.010 ± 0.002 | 0.0221 | 4.67 |

Order of Mn/Y in those boxes. α is the Warren–Cowley parameter of a shell, with its number of neighbours: negative where unlike neighbours are commoner than by chance. The strongest wave's share of the occupations' variance, and the correlation beyond a quarter of the box along each axis (a root mean square), are near 0 without long-range order. Both leave out the order that comes from each element's preference for kinds of site, which the next table has, so they are also 0 in a crystal that is fully ordered in that way
| T (K) | α at 3.58 Å (9) | α at 4.36 Å (1.17) | α at 4.66 Å (0.5) | α at 4.93 Å (0.167) | α at 5.18 Å (0.833) | Strongest wave | Far along a | Far along b | Far along c |
| --- | --- | --- | --- | --- | --- | --- | --- | --- | --- |
| 40000 | 0.000 | −0.002 | −0.003 | −0.010 | −0.004 | 0.025 | 0.03 | 0.03 | 0.03 |
| 16000 | 0.000 | −0.004 | −0.004 | −0.007 | −0.006 | 0.025 | 0.03 | 0.03 | 0.03 |
| 9000 | 0.000 | −0.008 | −0.008 | −0.005 | −0.011 | 0.025 | 0.03 | 0.03 | 0.03 |
| 6000 | 0.001 | −0.014 | 0.007 | −0.016 | −0.016 | 0.025 | 0.03 | 0.03 | 0.03 |
| 4000 | 0.001 | −0.021 | 0.022 | −0.015 | −0.016 | 0.025 | 0.02 | 0.03 | 0.03 |
| 3000 | 0.003 | −0.033 | 0.025 | −0.028 | −0.027 | 0.025 | 0.03 | 0.03 | 0.03 |
| 2400 | 0.002 | −0.053 | 0.039 | −0.042 | −0.031 | 0.025 | 0.03 | 0.03 | 0.03 |
| 2000 | 0.000 | −0.068 | 0.059 | −0.073 | −0.037 | 0.025 | 0.03 | 0.03 | 0.03 |
| 1700 | 0.000 | −0.085 | 0.091 | −0.092 | −0.041 | 0.024 | 0.03 | 0.02 | 0.03 |
| 1450 | 0.001 | −0.100 | 0.129 | −0.137 | −0.050 | 0.024 | 0.03 | 0.03 | 0.03 |
| 1200 | 0.003 | −0.138 | 0.183 | −0.210 | −0.054 | 0.023 | 0.02 | 0.02 | 0.02 |
| 1139 | 0.003 | −0.143 | 0.197 | −0.235 | −0.055 | 0.022 | 0.02 | 0.02 | 0.02 |
| 1095 | 0.003 | −0.154 | 0.213 | −0.260 | −0.059 | 0.022 | 0.02 | 0.02 | 0.02 |
| 1050 | 0.004 | −0.163 | 0.229 | −0.291 | −0.062 | 0.022 | 0.02 | 0.02 | 0.02 |
| 1007 | 0.004 | −0.173 | 0.239 | −0.311 | −0.063 | 0.021 | 0.02 | 0.02 | 0.02 |
| 964 | 0.005 | −0.183 | 0.259 | −0.348 | −0.065 | 0.021 | 0.02 | 0.02 | 0.02 |
| 920 | 0.006 | −0.194 | 0.271 | −0.376 | −0.070 | 0.020 | 0.02 | 0.02 | 0.02 |
| 900 | 0.007 | −0.200 | 0.280 | −0.392 | −0.071 | 0.020 | 0.02 | 0.02 | 0.02 |
| 876 | 0.008 | −0.207 | 0.289 | −0.409 | −0.070 | 0.020 | 0.02 | 0.02 | 0.02 |
| 832 | 0.009 | −0.218 | 0.303 | −0.451 | −0.076 | 0.019 | 0.02 | 0.02 | 0.02 |
| 780 | 0.011 | −0.234 | 0.318 | −0.496 | −0.081 | 0.019 | 0.02 | 0.02 | 0.02 |
| 745 | 0.012 | −0.245 | 0.328 | −0.528 | −0.085 | 0.018 | 0.02 | 0.02 | 0.02 |
| 701 | 0.013 | −0.257 | 0.337 | −0.564 | −0.088 | 0.017 | 0.02 | 0.02 | 0.02 |
| 680 | 0.014 | −0.262 | 0.341 | −0.582 | −0.090 | 0.017 | 0.02 | 0.02 | 0.02 |
| 600 | 0.017 | −0.289 | 0.348 | −0.645 | −0.101 | 0.016 | 0.02 | 0.02 | 0.02 |
| 520 | 0.021 | −0.318 | 0.344 | −0.682 | −0.112 | 0.015 | 0.02 | 0.02 | 0.02 |
| 450 | 0.023 | −0.335 | 0.335 | −0.719 | −0.116 | 0.014 | 0.02 | 0.02 | 0.02 |
| 390 | 0.026 | −0.358 | 0.323 | −0.737 | −0.124 | 0.013 | 0.02 | 0.02 | 0.02 |
| 340 | 0.028 | −0.376 | 0.305 | −0.741 | −0.134 | 0.014 | 0.02 | 0.02 | 0.02 |
| 300 | 0.029 | −0.389 | 0.297 | −0.750 | −0.139 | 0.013 | 0.01 | 0.01 | 0.01 |
| 260 | 0.032 | −0.403 | 0.272 | −0.742 | −0.148 | 0.012 | 0.01 | 0.01 | 0.01 |
| 225 | 0.033 | −0.407 | 0.277 | −0.760 | −0.148 | 0.013 | 0.01 | 0.02 | 0.02 |
| 195 | 0.034 | −0.407 | 0.265 | −0.773 | −0.151 | 0.013 | 0.02 | 0.01 | 0.02 |
| 170 | 0.035 | −0.410 | 0.256 | −0.779 | −0.158 | 0.013 | 0.02 | 0.02 | 0.02 |
| 145 | 0.036 | −0.405 | 0.249 | −0.787 | −0.162 | 0.013 | 0.02 | 0.02 | 0.02 |
| 125 | 0.037 | −0.403 | 0.250 | −0.803 | −0.164 | 0.014 | 0.02 | 0.02 | 0.02 |
| 105 | 0.038 | −0.399 | 0.252 | −0.818 | −0.170 | 0.014 | 0.01 | 0.02 | 0.02 |
| 90 | 0.038 | −0.392 | 0.240 | −0.818 | −0.180 | 0.015 | 0.02 | 0.02 | 0.02 |
| 75 | 0.040 | −0.389 | 0.244 | −0.815 | −0.188 | 0.014 | 0.02 | 0.02 | 0.02 |
| 62 | 0.041 | −0.381 | 0.244 | −0.831 | −0.188 | 0.015 | 0.02 | 0.01 | 0.02 |
| 50 | 0.041 | −0.377 | 0.251 | −0.834 | −0.188 | 0.016 | 0.02 | 0.02 | 0.02 |
| 40 | 0.041 | −0.379 | 0.254 | −0.830 | −0.191 | 0.017 | 0.02 | 0.02 | 0.02 |

The three sizes side by side, as 4×2×2 / 4×4×4 / 6×6×4 cells, with about 2667 / 318 / 86 kept sweeps at each temperature. A larger box whose energy stays above a smaller one's may have fallen out of equilibrium, and its entropy is then too high
| T (K) | Energy (meV/atom) | Heat capacity (k per shared site) | Strongest wave of Mn/Y |
| --- | --- | --- | --- |
| 40000 | 18.47 / 18.45 / 18.48 | 0.00 / 0.00 / 0.00 | 0.17 / 0.05 / 0.02 |
| 16000 | 18.16 / 18.15 / 18.13 | 0.00 / 0.00 / 0.00 | 0.16 / 0.05 / 0.03 |
| 9000 | 17.74 / 17.75 / 17.76 | 0.00 / 0.00 / 0.00 | 0.17 / 0.05 / 0.03 |
| 6000 | 17.29 / 17.30 / 17.27 | 0.01 / 0.01 / 0.01 | 0.16 / 0.05 / 0.03 |
| 4000 | 16.55 / 16.56 / 16.58 | 0.02 / 0.02 / 0.02 | 0.16 / 0.05 / 0.03 |
| 3000 | 15.82 / 15.85 / 15.83 | 0.04 / 0.04 / 0.04 | 0.16 / 0.05 / 0.03 |
| 2400 | 15.08 / 15.10 / 15.09 | 0.06 / 0.06 / 0.06 | 0.16 / 0.05 / 0.03 |
| 2000 | 14.32 / 14.35 / 14.36 | 0.09 / 0.09 / 0.09 | 0.16 / 0.05 / 0.02 |
| 1700 | 13.52 / 13.54 / 13.56 | 0.13 / 0.13 / 0.13 | 0.16 / 0.05 / 0.02 |
| 1450 | 12.56 / 12.60 / 12.60 | 0.19 / 0.18 / 0.17 | 0.15 / 0.05 / 0.02 |
| 1200 | 11.27 / 11.29 / 11.31 | 0.25 / 0.26 / 0.24 | 0.14 / 0.05 / 0.02 |
| 1139 | 10.86 / 10.89 / 10.92 | 0.27 / 0.27 / 0.27 | 0.14 / 0.05 / 0.02 |
| 1095 | 10.56 / 10.58 / 10.61 | 0.29 / 0.29 / 0.27 | 0.14 / 0.04 / 0.02 |
| 1050 | 10.25 / 10.26 / 10.28 | 0.30 / 0.30 / 0.29 | 0.13 / 0.04 / 0.02 |
| 1007 | 9.90 / 9.94 / 9.97 | 0.32 / 0.32 / 0.32 | 0.13 / 0.04 / 0.02 |
| 964 | 9.57 / 9.60 / 9.60 | 0.33 / 0.32 / 0.31 | 0.13 / 0.04 / 0.02 |
| 920 | 9.19 / 9.25 / 9.27 | 0.33 / 0.33 / 0.33 | 0.12 / 0.04 / 0.02 |
| 900 | 9.04 / 9.09 / 9.09 | 0.33 / 0.33 / 0.34 | 0.12 / 0.04 / 0.02 |
| 876 | 8.85 / 8.88 / 8.89 | 0.35 / 0.34 / 0.32 | 0.12 / 0.04 / 0.02 |
| 832 | 8.47 / 8.52 / 8.52 | 0.33 / 0.33 / 0.35 | 0.12 / 0.04 / 0.02 |
| 780 | 8.06 / 8.09 / 8.08 | 0.33 / 0.34 / 0.33 | 0.11 / 0.04 / 0.02 |
| 745 | 7.78 / 7.80 / 7.79 | 0.33 / 0.32 / 0.31 | 0.11 / 0.04 / 0.02 |
| 701 | 7.42 / 7.46 / 7.45 | 0.31 / 0.31 / 0.30 | 0.10 / 0.03 / 0.02 |
| 680 | 7.27 / 7.27 / 7.30 | 0.30 / 0.30 / 0.31 | 0.10 / 0.03 / 0.02 |
| 600 | 6.70 / 6.72 / 6.72 | 0.26 / 0.27 / 0.25 | 0.09 / 0.03 / 0.02 |
| 520 | 6.22 / 6.25 / 6.24 | 0.22 / 0.22 / 0.21 | 0.09 / 0.03 / 0.01 |
| 450 | 5.88 / 5.89 / 5.89 | 0.19 / 0.20 / 0.18 | 0.08 / 0.03 / 0.01 |
| 390 | 5.61 / 5.63 / 5.63 | 0.17 / 0.16 / 0.15 | 0.08 / 0.03 / 0.01 |
| 340 | 5.42 / 5.43 / 5.43 | 0.15 / 0.15 / 0.14 | 0.07 / 0.03 / 0.01 |
| 300 | 5.29 / 5.29 / 5.30 | 0.13 / 0.13 / 0.11 | 0.07 / 0.03 / 0.01 |
| 260 | 5.16 / 5.16 / 5.16 | 0.11 / 0.11 / 0.11 | 0.07 / 0.02 / 0.01 |
| 225 | 5.08 / 5.07 / 5.08 | 0.10 / 0.10 / 0.09 | 0.07 / 0.02 / 0.01 |
| 195 | 5.01 / 5.00 / 5.01 | 0.09 / 0.08 / 0.09 | 0.07 / 0.02 / 0.01 |
| 170 | 4.95 / 4.95 / 4.95 | 0.08 / 0.08 / 0.07 | 0.07 / 0.02 / 0.01 |
| 145 | 4.90 / 4.90 / 4.90 | 0.08 / 0.07 / 0.07 | 0.07 / 0.02 / 0.01 |
| 125 | 4.87 / 4.87 / 4.86 | 0.07 / 0.07 / 0.06 | 0.07 / 0.03 / 0.01 |
| 105 | 4.83 / 4.83 / 4.83 | 0.07 / 0.06 / 0.05 | 0.07 / 0.03 / 0.01 |
| 90 | 4.80 / 4.81 / 4.81 | 0.07 / 0.06 / 0.04 | 0.09 / 0.03 / 0.01 |
| 75 | 4.78 / 4.78 / 4.78 | 0.06 / 0.05 / 0.04 | 0.08 / 0.03 / 0.01 |
| 62 | 4.75 / 4.76 / 4.77 | 0.07 / 0.05 / 0.02 | 0.07 / 0.03 / 0.01 |
| 50 | 4.74 / 4.74 / 4.76 | 0.04 / 0.03 / 0.02 | 0.08 / 0.03 / 0.02 |
| 40 | 4.72 / 4.73 / 4.75 | 0.01 / 0.01 / 0.01 | 0.08 / 0.04 / 0.02 |
